# Powder patterns and thermal motion: Fe5Pd4O2F14, polymorph S3

DFT here is VASP in r²SCAN+rVV10.

The nominal charges in Fe5Pd4O2F14 are Fe +2, Pd +2, O -2 and F -1.

Conventional cell of polymorph S3 at 300 K, from DFT's static cell and the learned potential's expansion by zero-point and thermal motion together
| Space group | a (Å) | b | c | α (°) | β | γ |
| --- | --- | --- | --- | --- | --- | --- |
| P-1 | 5.375 | 5.382 | 27.593 | 85.3 | 85.3 | 63.5 |

Its highest X-ray peaks from 2θ = 3.1° to 70°, simulated for a wavelength of 1.5406 Å and lines 0.12° wide, each given by the reflection that adds the most at its top
| h k l | d (Å) | 2θ (°) | Peak's height (highest = 100) |
| --- | --- | --- | --- |
| 0 0 2 | 13.732 | 6.43 | 100 |
| 0 0 4 | 6.866 | 12.88 | 33 |
| 0 0 6 | 4.577 | 19.38 | 20 |
| 0 1 4 | 4.037 | 22.00 | 17 |
| 0 0 8 | 3.433 | 25.93 | 12 |
| 1 0 6 | 3.403 | 26.16 | 10 |

Mean square displacements in S3 at 300 K, in the learned potential (Å²)
| O | F | Fe | Pd |
| --- | --- | --- | --- |
| 0.0090 | 0.0161 | 0.0072 | 0.0073 |

Limits and warnings
Texture, absorption, anomalous scattering and diffuse scattering are left out.
The peaks' angles have no error bar, since the learned potential's relaxed structure is too far from DFT's for their lines to be compared.
The neutron pattern is the nuclei's alone, with no magnetic lines.
For these phonons DFT's structure of S3 was relaxed afresh in the learned potential, which changed it by 2.0% in volume and up to 0.83 Å in an atom's place. Only the thermal motion and expansion come from the result, which can differ from the search's structure too.
In the learned potential S3 doesn't keep DFT's structure (P-1). Relaxed and then shaken, it falls by a further 1.1 meV per atom to a distorted one (C2/c), and its phonons are those of that structure.
No separate long-range electric term is added to the phonons, so the splitting of longitudinal from transverse optical modes is missing at Γ and rough near it.
Fluorescence from Fe would raise the background at this wavelength (copper Kα₁).


Relaxed in the learned potential, S3 has the same structure as S1 and S4, with no atom over 0.01 Å from its counterpart. So the
  thermal motion and expansion here are that one structure's, and can't tell those polymorphs apart.